# Phonons of GaSb in DFT: La2GaCu10Si5Sb6

Calculated with VASP (r²SCAN+rVV10) and phonopy.

## The displacements

| Run | Atom | Displacement (Å) | Energy above the undisplaced cell (meV) | Restoring force over displacement (eV/Å²) | Electronic steps |
| --- | --- | --- | --- | --- | --- |
| 1 | Ga 1 | 0.0115 0.0115 0.0115 | 1.54 | 7.668 | 45 |
| 2 | Sb 17 | 0.0115 0.0115 0.0115 | 1.96 | 9.955 | 59 |
| 3 | Ga 1 | −0.0115 −0.0115 −0.0115 | 1.64 | 8.199 | 33 |
| 4 | Sb 17 | −0.0115 −0.0115 −0.0115 | 1.92 | 9.340 | 45 |

## The run that the report quotes

```
DAV:  53    -0.587312677100E+03    0.15413E-05   -0.10769E-06  1424   0.159E-02    0.879E-03
DAV:  54    -0.587312680370E+03   -0.32699E-05   -0.10929E-06  1408   0.213E-02    0.958E-03
DAV:  55    -0.587312686954E+03   -0.65838E-05   -0.10587E-06  1408   0.206E-02    0.117E-02
DAV:  56    -0.587312683728E+03    0.32262E-05   -0.68899E-07  1408   0.169E-02    0.854E-03
DAV:  57    -0.587312680342E+03    0.33863E-05   -0.48644E-07  1408   0.143E-02    0.498E-03
DAV:  58    -0.587312675078E+03    0.52635E-05   -0.53238E-07  1384   0.117E-02    0.190E-03
DAV:  59    -0.587312674394E+03    0.68366E-06   -0.42001E-07  1312   0.131E-02
   1 F= -.58731267E+03 E0= -.58731267E+03  d E =-.354793E-26
```

```
  FREE ENERGIE OF THE ION-ELECTRON SYSTEM (eV)
  ---------------------------------------------------
  free  energy   TOTEN  =      -587.31267439 eV

  energy  without entropy=     -587.31267439  energy(sigma->0) =     -587.31267439
 POSITION                                       TOTAL-FORCE (eV/Angst)
 -----------------------------------------------------------------------------------
      1.52733      1.52733      1.52733         0.063465      0.063465      0.063465
      1.52733      4.58200      4.58200        -0.000787     -0.000090     -0.000090
      1.52733      7.63667      7.63667         0.003503     -0.000363     -0.000363
     -4.58200      4.58200      4.58200        -0.012726      0.023920      0.023920
      4.58200      1.52733      4.58200        -0.000090     -0.000787     -0.000090
      4.58200      4.58200      7.63667         0.023920      0.023920     -0.012726
     -1.52733      1.52733      4.58200        -0.000868     -0.000285      0.001128
     -1.52733      4.58200      7.63667         0.001128     -0.000868     -0.000285
      7.63667      1.52733      7.63667        -0.000363      0.003503     -0.000363
      1.52733     -1.52733      4.58200        -0.000285     -0.000868      0.001128
      1.52733      1.52733      7.63667        -0.000363     -0.000363      0.003503
      1.52733      4.58200     10.69133        -0.000285      0.001128     -0.000868
      4.58200     -4.58200      4.58200         0.023920     -0.012726      0.023920
      4.58200     -1.52733      7.63667        -0.000868      0.001128     -0.000285
      4.58200      1.52733     10.69133         0.001128     -0.000285     -0.000868
      4.58200      4.58200     13.74600        -0.000090     -0.000090     -0.000787
      0.01155      0.01155      0.01155        -0.114955     -0.114955     -0.114955
      0.00000      3.05467      3.05467         0.000620      0.003845      0.003845
      0.00000      6.10933      6.10933        -0.001219      0.001645      0.001645
      0.00000      9.16400      9.16400        -0.005478      0.007431      0.007431
      3.05467      0.00000      3.05467         0.003845      0.000620      0.003845
      3.05467      3.05467      6.10933         0.007431      0.007431     -0.005478
      3.05467      6.10933      9.16400        -0.001620     -0.002252      0.001296
     -3.05467      3.05467      6.10933         0.001296     -0.001620     -0.002252
      6.10933      0.00000      6.10933         0.001645     -0.001219      0.001645
      6.10933      3.05467      9.16400        -0.002252     -0.001620      0.001296
      0.00000      0.00000      6.10933         0.001645      0.001645     -0.001219
      0.00000      3.05467      9.16400        -0.002252      0.001296     -0.001620
      9.16400     -0.00000      9.16400         0.007431     -0.005478      0.007431
      3.05467     -3.05467      6.10933        -0.001620      0.001296     -0.002252
      3.05467      0.00000      9.16400         0.001296     -0.002252     -0.001620
      3.05467      3.05467     12.21866         0.003845      0.003845      0.000620
 -----------------------------------------------------------------------------------
    total drift:                               -0.004415     -0.004463     -0.004427
```

## Frequencies at the wave vectors that the supercell holds, in THz

(0.250, 0.250, 0.500): 1.54 2.33 3.75 5.84 6.39 6.64

(0.500, 0.000, 0.500): 1.66 1.66 4.90 6.25 6.25 6.25

Further known sources of error: the phonons' missing dipole–dipole term.
